# Self-consistent phonons for Ga8Co: Zn3Ga8Co

Its self-consistent runs, the preliminary ones and those for corrections included. Energies and band edges depend on the cutoff and k-points, and different programs and functionals share no zero
| Program | Functional | Cutoff (eV) | Cell | Å³/atom | k-points | Energy (eV) | Pressure (GPa) | Largest force (eV/Å) |
| --- | --- | --- | --- | --- | --- | --- | --- | --- |
| Our DFT code | r2scan+rvv10 | 500 | Co2Ga16 | 16.342 | 12 | −70888.30299 | −0.022 | 0.0932 |
| Our DFT code | r2scan+rvv10 | 500 | Co2Ga16 | 16.315 | 34 | −70888.38645 | 0.000 | 0.0008 |
| Our DFT code | r2scan+rvv10 | 500 | Co2Ga16 | 16.315 | 69 | −70888.38378 | 0.012 | 0.0402 |
| Our DFT code | r2scan+rvv10 | 500 | Co2Ga16 | 16.315 | 36 | −70888.37196 | 0.022 | 0.0388 |
| Our DFT code | r2scan+rvv10 | 500 | Co6Ga48 | 16.601 | 12 | −212662.46614 | −0.124 | 1.8022 |
| Our DFT code | r2scan+rvv10 | 500 | Co6Ga48 | 16.601 | 12 | −212662.69092 | −0.213 | 2.4708 |
| Our DFT code | r2scan+rvv10 | 500 | Co6Ga48 | 16.601 | 12 | −212662.74059 | −0.311 | 2.1163 |
| Our DFT code | r2scan+rvv10 | 500 | Co6Ga48 | 16.601 | 12 | −212663.07693 | −0.363 | 1.2742 |
| Our DFT code | r2scan+rvv10 | 500 | Co6Ga48 | 16.601 | 12 | −212662.55309 | −0.191 | 1.9080 |
| Our DFT code | r2scan+rvv10 | 500 | Co6Ga48 | 16.601 | 12 | −212662.51838 | −0.252 | 2.6547 |
| Our DFT code | r2scan+rvv10 | 500 | Co6Ga48 | 16.601 | 12 | −212662.78454 | −0.570 | 1.6911 |
| Our DFT code | r2scan+rvv10 | 500 | Co6Ga48 | 16.601 | 12 | −212663.00926 | −0.595 | 1.4828 |
| Our DFT code | r2scan+rvv10 | 500 | Co6Ga48 | 16.601 | 12 | −212663.28735 | −0.605 | 1.4940 |
| Our DFT code | r2scan+rvv10 | 500 | Co6Ga48 | 16.601 | 12 | −212662.97176 | −0.338 | 1.4757 |
| Our DFT code | r2scan+rvv10 | 500 | Co6Ga48 | 16.601 | 12 | −212662.55865 | −0.330 | 2.6474 |
| Our DFT code | r2scan+rvv10 | 500 | Co6Ga48 | 16.601 | 12 | −212662.53523 | −0.149 | 1.5861 |
| Our DFT code | r2scan+rvv10 | 500 | Co6Ga48 | 16.601 | 12 | −212663.01703 | −0.515 | 1.2297 |
| Our DFT code | r2scan+rvv10 | 500 | Co6Ga48 | 16.601 | 12 | −212662.39696 | −0.104 | 1.6148 |
